# Powder patterns and thermal motion: NaB4SbF16, polymorph S2

DFT here is VASP in r²SCAN+rVV10.

The nominal charges in NaB4SbF16 are Na +1, B +3, Sb +3 and F -1.

Conventional cell of polymorph S2 in DFT, without thermal expansion
Polymorph S2's values are those of ordering S2 (P1, 44 atoms) alone. It stands for 100% of the weight at 300 K, which is its own and that of any other orderings that weren't calculated and are assigned to it. It is periodic, so disorder among the sites isn't included.
| Space group | a (Å) | b | c | α (°) | β | γ |
| --- | --- | --- | --- | --- | --- | --- |
| P1 | 6.419 | 8.546 | 10.793 | 111.8 | 106.9 | 91.1 |

Its highest X-ray peaks from 2θ = 3.1° to 70°, simulated for a wavelength of 1.5406 Å and lines 0.12° wide, each given by the reflection that adds the most at its top, and how far the learned potential's own cell would shift that
| h k l | d (Å) | 2θ (°) | Peak's height (highest = 100) | Shift in 2θ (°) |
| --- | --- | --- | --- | --- |
| 0 0 1 | 9.494 | 9.31 | 100 | −0.15 |
| 1 0 0 | 6.080 | 14.56 | 33 | −0.08 |
| 1 0 1 | 4.506 | 19.69 | 33 | −0.20 |
| 0 2 −1 | 4.271 | 20.78 | 33 | −0.29 |
| 0 2 0 | 3.926 | 22.63 | 39 | −0.36 |
| 2 −1 0 | 2.983 | 29.93 | 25 | −0.15 |

Mean square displacements in S2 at 300 K, in the learned potential (Å²)
| B | F | Na | Sb |
| --- | --- | --- | --- |
| 0.0217 | 0.0419 | 0.0318 | 0.0162 |

Limits and warnings
Texture, absorption, anomalous scattering and diffuse scattering are left out.
No thermal expansion could be calculated for S2, so its cell is the static one, and a warm sample's lines would shift.
Each ordering is periodic, so lines that come only from its order would be weaker, broader or absent in a disordered sample.
Neutrons are strongly absorbed by natural B, and that absorption is left out.
With the force constants interpolated between the supercell's own wave vectors, S2 has imaginary modes down to 0.14i THz, which are left out of any sum that meets them. At q = (1/2, 0, 1/2) in the conventional cell's reciprocal axes, interpolation gives 0.14i THz, and a supercell that holds that wave vector gives 0.21 THz. So that mode is an artefact of the interpolation.
In S2 56% of the rms force at 300 K isn't harmonic, so its values at that temperature and above are rough.
For Na in S2 41% of the rms force isn't harmonic at 100 K, so that element's motion is rough from there.
No separate long-range electric term is added to the phonons, so the splitting of longitudinal from transverse optical modes is missing at Γ and rough near it.
